# Phonons of S2 in DFT: Na5SbO

Calculated with VASP (r²SCAN+rVV10) and phonopy.

## The displacements

| Run | Atom | Displacement (Å) | Energy above the undisplaced cell (meV) | Restoring force over displacement (eV/Å²) | Electronic steps |
| --- | --- | --- | --- | --- | --- |
| 1 | O 1 | 0.0152 0.0061 0.0114 | 1.43 | 6.584 | 11 |
| 2 | O 1 | 0.0153 −0.0060 −0.0114 | 1.33 | 5.426 | 13 |
| 3 | O 1 | 0.0000 0.0200 0.0000 | 1.31 | 6.621 | 13 |
| 4 | Na 9 | 0.0152 0.0061 0.0114 | 0.51 | 2.336 | 13 |
| 5 | Na 9 | 0.0153 −0.0060 −0.0114 | 0.79 | 2.885 | 11 |
| 6 | Na 9 | 0.0000 0.0200 0.0000 | 0.29 | 2.877 | 15 |
| 7 | Na 13 | 0.0152 0.0061 0.0114 | 0.65 | 4.522 | 13 |
| 8 | Na 13 | 0.0153 −0.0060 −0.0114 | 0.63 | 3.286 | 13 |
| 9 | Na 13 | 0.0000 0.0200 0.0000 | 0.34 | 3.640 | 15 |
| 10 | Na 17 | 0.0152 0.0061 0.0114 | 0.97 | 3.671 | 13 |
| 11 | Na 17 | 0.0153 −0.0060 −0.0114 | 0.56 | 2.379 | 13 |
| 12 | Na 17 | 0.0000 0.0200 0.0000 | 0.87 | 3.136 | 13 |
| 13 | Na 21 | 0.0152 0.0061 0.0114 | 0.23 | 2.004 | 15 |
| 14 | Na 21 | 0.0153 −0.0060 −0.0114 | 0.81 | 3.920 | 13 |
| 15 | Na 21 | 0.0000 0.0200 0.0000 | 0.11 | 2.964 | 15 |
| 16 | Na 33 | 0.0152 0.0061 0.0114 | 0.39 | 1.237 | 13 |
| 17 | Na 33 | 0.0153 −0.0060 −0.0114 | 0.68 | 2.580 | 13 |
| 18 | Na 33 | 0.0000 0.0200 0.0000 | 0.44 | 2.167 | 16 |
| 19 | Sb 49 | 0.0152 0.0061 0.0114 | 0.29 | 2.947 | 11 |
| 20 | Sb 49 | 0.0153 −0.0060 −0.0114 | 0.66 | 3.848 | 13 |
| 21 | Sb 49 | 0.0000 0.0200 0.0000 | 0.78 | 3.981 | 12 |
| 22 | O 1 | −0.0152 −0.0061 −0.0114 | 1.18 | 6.563 | 13 |
| 23 | O 1 | −0.0153 0.0060 0.0114 | 0.80 | 5.395 | 11 |
| 24 | O 1 | 0.0000 −0.0200 0.0000 | 1.30 | 6.618 | 11 |
| 25 | Na 9 | −0.0152 −0.0061 −0.0114 | 0.40 | 2.000 | 13 |
| 26 | Na 9 | −0.0153 0.0060 0.0114 | 0.21 | 2.726 | 15 |
| 27 | Na 9 | 0.0000 −0.0200 0.0000 | 0.92 | 3.367 | 16 |
| 28 | Na 13 | −0.0152 −0.0061 −0.0114 | 0.90 | 3.854 | 13 |
| 29 | Na 13 | −0.0153 0.0060 0.0114 | 0.39 | 2.831 | 14 |
| 30 | Na 13 | 0.0000 −0.0200 0.0000 | 1.18 | 3.583 | 14 |
| 31 | Na 17 | −0.0152 −0.0061 −0.0114 | 0.52 | 3.927 | 16 |
| 32 | Na 17 | −0.0153 0.0060 0.0114 | 0.33 | 2.745 | 16 |
| 33 | Na 17 | 0.0000 −0.0200 0.0000 | 0.23 | 3.050 | 13 |
| 34 | Na 21 | −0.0152 −0.0061 −0.0114 | 0.48 | 2.065 | 13 |
| 35 | Na 21 | −0.0153 0.0060 0.0114 | 0.57 | 3.824 | 15 |
| 36 | Na 21 | 0.0000 −0.0200 0.0000 | 0.95 | 2.851 | 14 |
| 37 | Na 33 | −0.0152 −0.0061 −0.0114 | 0.22 | 1.846 | 13 |
| 38 | Na 33 | −0.0153 0.0060 0.0114 | 0.19 | 2.070 | 16 |
| 39 | Na 33 | 0.0000 −0.0200 0.0000 | 0.44 | 2.645 | 16 |
| 40 | Sb 49 | −0.0152 −0.0061 −0.0114 | 0.87 | 2.973 | 13 |
| 41 | Sb 49 | −0.0153 0.0060 0.0114 | 0.84 | 3.836 | 11 |
| 42 | Sb 49 | 0.0000 −0.0200 0.0000 | 0.82 | 3.962 | 15 |

## The run that the report quotes

```
DAV:   7    -0.431456288590E+03    0.17694E-02   -0.29653E-03  8265   0.244E-01    0.532E-02
DAV:   8    -0.431456178569E+03    0.11002E-03   -0.92194E-04  6780   0.121E-01    0.271E-02
DAV:   9    -0.431456012873E+03    0.16570E-03   -0.55709E-05  5505   0.437E-02    0.196E-02
DAV:  10    -0.431456020033E+03   -0.71597E-05   -0.27186E-05  5250   0.263E-02    0.449E-03
DAV:  11    -0.431456013447E+03    0.65859E-05   -0.62339E-06  4680   0.211E-02    0.197E-03
DAV:  12    -0.431456001831E+03    0.11616E-04   -0.13853E-06  3045   0.148E-02    0.979E-04
DAV:  13    -0.431456000244E+03    0.15872E-05   -0.91636E-07  3000   0.171E-02
   1 F= -.43145600E+03 E0= -.43145600E+03  d E =-.430026E-11
```

```
  FREE ENERGIE OF THE ION-ELECTRON SYSTEM (eV)
  ---------------------------------------------------
  free  energy   TOTEN  =      -431.45600024 eV

  energy  without entropy=     -431.45600024  energy(sigma->0) =     -431.45600024
 POSITION                                       TOTAL-FORCE (eV/Angst)
 -----------------------------------------------------------------------------------
      6.77784     12.65762      4.50494        -0.010797     -0.132338      0.005934
      6.85757      0.00000     -1.43454        -0.010233      0.000503      0.005708
      6.77784      6.31881      4.50494        -0.011250      0.001644      0.005805
      6.85757      6.31881     -1.43454        -0.012245      0.000504      0.005763
      9.10161     -0.00000     -4.55498         0.010624      0.001356     -0.005605
      9.02188      6.31881      1.38450         0.012019      0.000982     -0.005562
      9.10161      6.31881     -4.55498         0.011754     -0.004410     -0.006000
      9.02188     12.63762      1.38450         0.010404     -0.003536     -0.005937
      2.69789      1.62691      1.85526        -0.007046      0.009367      0.003652
     10.63761      4.78632      1.83024        -0.008363      0.008275      0.004652
      2.69789      7.94572      1.85526        -0.007817      0.009268      0.004975
     10.63761     11.10513      1.83024        -0.006279      0.010194      0.003627
      0.00000      8.00729      0.00000        -0.002464      0.032840     -0.007097
      7.93973     11.16669     -0.02502         0.003497      0.015184     -0.000126
      0.00000      1.68848      0.00000         0.003154      0.013616      0.000804
      7.93973      4.84789     -0.02502         0.002693      0.014211      0.001085
      2.69789      4.69190      1.85526        -0.010938     -0.013352      0.004865
     10.63761      7.85130      1.83024        -0.012038     -0.012295      0.003987
      2.69789     11.01070      1.85526        -0.012632     -0.012156      0.004105
     10.63761      1.53249      1.83024        -0.011128     -0.012812      0.005602
      7.89986     11.28493      2.94472        -0.003017      0.031678      0.003467
      7.97959     -1.35269     -2.99476        -0.000561      0.017075     -0.001423
      7.89986      4.96612      2.94472        -0.000036      0.016425     -0.000772
      7.97959      4.96612     -2.99476         0.000690      0.018013     -0.000099
     13.18157      7.94572     -1.90531         0.026250      0.036618     -0.000131
      5.24184     11.10513     -1.88028         0.010917      0.013110     -0.005957
     13.18157      1.62691     -1.90531         0.011750      0.011425     -0.004667
      5.24184      4.78632     -1.88028         0.011987      0.012349     -0.003341
      7.93973      1.47092     -0.02502        -0.003630     -0.014432      0.000078
      0.00000      4.63033      0.00000        -0.002903     -0.015947     -0.000593
      7.93973      7.78973     -0.02502        -0.002673     -0.014971     -0.001140
      0.00000     10.94914      0.00000         0.003407      0.004110      0.008391
     10.47480      0.00000     -0.58974        -0.009152     -0.000780      0.000694
      2.53507      3.15940     -0.56472        -0.009542     -0.001922      0.001242
     10.47480      6.31881     -0.58974        -0.010625     -0.000720      0.000075
      2.53507      9.47821     -0.56472        -0.010486      0.001661     -0.000225
      5.40466     12.63762      0.53970         0.009337      0.002229     -0.001079
     13.34438      3.15941      0.51468         0.009831     -0.000849     -0.000165
      5.40466      6.31881      0.53970         0.010418     -0.000657      0.000192
     13.34438      9.47821      0.51468         0.010000      0.010710     -0.000669
     13.18157     11.01071     -1.90531        -0.008370      0.015253     -0.008910
      5.24184      1.53249     -1.88028         0.006941     -0.009866     -0.002702
     13.18157      4.69190     -1.90531         0.007198     -0.010344     -0.004363
      5.24184      7.85130     -1.88028         0.007886     -0.008277     -0.005849
      7.89986     13.99030      2.94472         0.003497     -0.003013     -0.004239
      7.97959      1.35269     -2.99476         0.000450     -0.018133      0.001299
      7.89986      7.67150      2.94472        -0.000202     -0.018321      0.000864
      7.97959      7.67150     -2.99476        -0.000392     -0.016936     -0.000142
      5.51602      3.15940      1.30813         0.010959      0.005204      0.000954
     13.45575      6.31881      1.28311         0.015098      0.006322     -0.000065
      5.51602      9.47821      1.30813         0.014172      0.003810      0.010021
     13.45575     12.63762      1.28311         0.010367      0.004865      0.010869
     10.36343      9.47821     -1.35817        -0.012497     -0.003875     -0.004857
      2.42371      0.00000     -1.33315        -0.008874      0.000938     -0.005296
     10.36343      3.15941     -1.35817        -0.012576     -0.000974     -0.006132
      2.42371      6.31881     -1.33315        -0.016538      0.001178     -0.005566
 -----------------------------------------------------------------------------------
    total drift:                                0.000683     -0.000430      0.000763
```

## Frequencies at the wave vectors that the supercell holds, in THz

(0.500, 0.000, 0.500): 1.34 1.61 1.91 2.01 2.32 2.35 2.42 2.59 2.79 2.82 2.88 2.93 3.07 3.55 3.65 3.82 4.25 4.42 4.81 4.86 5.05 5.14 5.29 5.39 5.63 5.83 6.04 6.22 6.38 6.71 6.79 6.87 6.98 7.17 7.87 8.04 9.17 10.27 10.70 10.74 10.82 11.83

(0.250, 0.500, 0.250): 1.73 1.87 1.95 2.25 2.32 2.46 2.55 2.71 2.78 3.07 3.13 3.28 3.46 3.72 3.82 3.88 4.11 4.15 4.27 4.50 4.82 5.05 5.42 5.45 5.79 5.97 6.16 6.28 6.47 6.66 6.79 6.89 7.01 7.33 7.58 7.95 9.07 9.72 10.50 10.64 11.09 11.45

Further known sources of error: the phonons' missing dipole–dipole term.
